# A search for the first reaction for F1-1: BaCaPb4Br2O5

Its self-consistent runs, the preliminary ones and those for corrections included. Energies and band edges depend on the cutoff and k-points, and different programs and functionals share no zero
| Program | Functional | Cutoff (eV) | Cell | Å³/atom | k-points | Energy (eV) | Pressure (GPa) | Largest force (eV/Å) |
| --- | --- | --- | --- | --- | --- | --- | --- | --- |
| VASP | r2scan+rvv10 (spin) | 500 | Ca1O1 | 13.799 | 16 | −24.02246 |  | 0.0000 |
| VASP | r2scan+rvv10 | 600 | Ca1O1 | 13.624 | 10 | −24.03012 | 0.025 | 0.0000 |
| VASP | r2scan+rvv10 | 600 | Ca1O1 | 13.624 | 35 | −24.03063 | 0.027 | 0.0000 |
| VASP | r2scan+rvv10 (spin) | 500 | Pb2O2 | 21.230 | 15 | −127.69111 |  | 0.1246 |
| VASP | r2scan+rvv10 | 600 | Pb2O2 | 19.862 | 9 | −127.71699 | 0.053 | 0.0000 |
| VASP | r2scan+rvv10 | 600 | Pb2O2 | 19.862 | 39 | −127.71954 | 0.024 | 0.0107 |
| VASP | r2scan+rvv10 (spin) | 500 | Ba8Br12O2 | 33.883 | 4 | −446.03759 |  | 0.0298 |
| VASP | r2scan+rvv10 | 600 | Ba8Br12O2 | 33.075 | 4 | −446.09392 | 0.010 | 0.0030 |
| VASP | r2scan+rvv10 | 600 | Ba8Br12O2 | 33.075 | 9 | −446.09965 | 0.012 | 0.0045 |
| VASP | r2scan+rvv10 (spin) | 500 | Pb26Br12O20 | 25.391 | 4 | −1789.74697 |  | 0.0701 |
| VASP | r2scan+rvv10 | 600 | Pb26Br12O20 | 23.958 | 3 | −1790.13455 | 0.042 | 0.0099 |
| VASP | r2scan+rvv10 | 600 | Pb26Br12O20 | 23.958 | 6 | −1790.12357 | 0.028 | 0.0126 |
| VASP | r2scan+rvv10 | 600 | C1O2 | 650.000 | 1 | −25.19194 | −0.000 | 0.0065 |
| VASP | r2scan+rvv10 | 600 | C1O2 | 650.000 | 1 | −25.19194 | −0.000 | 0.0066 |
| VASP | r2scan+rvv10 (spin) | 500 | C4O8 | 17.268 | 4 | −101.83379 |  | 0.3835 |
| VASP | r2scan+rvv10 | 600 | C4O8 | 13.412 | 4 | −102.13508 | −0.073 | 0.0234 |
| VASP | r2scan+rvv10 | 600 | C4O8 | 13.446 | 4 | −102.13466 | −0.009 | 0.0006 |
| VASP | r2scan+rvv10 | 600 | C4O8 | 13.446 | 15 | −102.13500 | −0.185 | 0.0004 |
| VASP | r2scan+rvv10 (spin) | 500 | C4O8 | 14.733 | 6 | −102.00402 |  | 0.3249 |
| VASP | r2scan+rvv10 | 600 | C4O8 | 13.441 | 4 | −102.13432 | −0.039 | 0.0099 |
| VASP | r2scan+rvv10 | 600 | C4O8 | 13.441 | 15 | −102.13514 | −0.208 | 0.0097 |
| VASP | r2scan+rvv10 (spin) | 500 | C2O4 | 14.759 | 18 | −50.96311 |  | 0.3321 |
| VASP | r2scan+rvv10 | 600 | C2O4 | 13.429 | 15 | −51.01568 | −0.078 | 0.0307 |
| VASP | r2scan+rvv10 | 600 | C2O4 | 13.429 | 60 | −51.01582 | −0.233 | 0.0301 |
| VASP | r2scan+rvv10 (spin) | 500 | Ba4C4O12 | 15.212 | 8 | −267.80376 |  | 0.1223 |
| VASP | r2scan+rvv10 | 600 | Ba4C4O12 | 14.936 | 6 | −267.88063 | 0.029 | 0.0149 |
| VASP | r2scan+rvv10 | 600 | Ba4C4O12 | 14.936 | 20 | −267.88133 | −0.065 | 0.0159 |
| VASP | r2scan+rvv10 (spin) | 500 | Ba12C4Br16O12 | 25.193 | 5 | −758.12655 |  | 0.0858 |
| VASP | r2scan+rvv10 | 600 | Ba12C4Br16O12 | 24.391 | 3 | −758.33484 | 0.039 | 0.0292 |
| VASP | r2scan+rvv10 | 600 | Ba12C4Br16O12 | 24.391 | 10 | −758.34132 | 0.021 | 0.0291 |
| VASP | r2scan+rvv10 (spin) | 500 | Pb12Br8O8 | 26.248 | 6 | −852.57243 |  | 0.0310 |
| VASP | r2scan+rvv10 | 600 | Pb12Br8O8 | 25.278 | 3 | −852.62087 | 0.001 | 0.0035 |
| VASP | r2scan+rvv10 | 600 | Pb12Br8O8 | 25.278 | 12 | −852.67798 | −0.047 | 0.0152 |
| VASP | r2scan+rvv10 (spin) | 500 | Ba2Ca2C4O12 | 13.396 | 8 | −236.39975 |  | 0.2112 |
| VASP | r2scan+rvv10 | 600 | Ba2Ca2C4O12 | 13.082 | 6 | −236.50400 | 0.008 | 0.0183 |
| VASP | r2scan+rvv10 | 600 | Ba2Ca2C4O12 | 13.082 | 28 | −236.50431 | −0.091 | 0.0198 |
